# Excerpts of the DFT runs: Sn4B6Pb5O18

Calculated with VASP (r²SCAN+rVV10).

The nominal charges in Sn4B6Pb5O18 are Sn +2, B +3, Pb +2 and O -2.

VASP, the last line of OSZICAR for every state that had DFT:
polymorph F2, state F2-1, 33 atoms: 1 F= -.58651790E+03 E0= -.58651790E+03  d E =-.465863E-40
    E0 / atoms = -586.51790 / 33 = -17.77327 eV
polymorph F2, state F2-6, 33 atoms: 1 F= -.58650908E+03 E0= -.58650908E+03  d E =-.491538E-54
    E0 / atoms = -586.50908 / 33 = -17.77300 eV
polymorph F2, state F2-13, 33 atoms: 1 F= -.58649608E+03 E0= -.58649608E+03  d E =-.183881E-25
    E0 / atoms = -586.49608 / 33 = -17.77261 eV
polymorph F1, state F1-1, 33 atoms: 1 F= -.58645159E+03 E0= -.58645159E+03  d E =-.182837-110
    E0 / atoms = -586.45159 / 33 = -17.77126 eV
polymorph F1, state F1-3, 33 atoms: 1 F= -.58645005E+03 E0= -.58645005E+03  d E =-.312924E-38
    E0 / atoms = -586.45005 / 33 = -17.77121 eV
polymorph F1, state F1-7, 33 atoms: 1 F= -.58639763E+03 E0= -.58639763E+03  d E =-.320925E-63
    E0 / atoms = -586.39763 / 33 = -17.76963 eV
polymorph F3, state F3-1, 33 atoms: 1 F= -.58629272E+03 E0= -.58629272E+03  d E =-.487079E-52
    E0 / atoms = -586.29272 / 33 = -17.76645 eV
polymorph S83, state S83, 33 atoms: 1 F= -.58626629E+03 E0= -.58626629E+03  d E =-.100172E-46
    E0 / atoms = -586.26629 / 33 = -17.76565 eV
polymorph S98, state S98, 33 atoms: 1 F= -.58624618E+03 E0= -.58624618E+03  d E =-.212103E-23
    E0 / atoms = -586.24618 / 33 = -17.76504 eV
polymorph S99, state S99, 33 atoms: 1 F= -.58623794E+03 E0= -.58623794E+03  d E =-.535982E-60
    E0 / atoms = -586.23794 / 33 = -17.76479 eV
polymorph S84, state S84, 33 atoms: 1 F= -.58622040E+03 E0= -.58622040E+03  d E =-.307072E-38
    E0 / atoms = -586.22040 / 33 = -17.76425 eV
polymorph S113, state S113, 33 atoms: 1 F= -.58612749E+03 E0= -.58612749E+03  d E =-.107482E-16
    E0 / atoms = -586.12749 / 33 = -17.76144 eV
polymorph F3, state F3-3, 33 atoms: 1 F= -.58611850E+03 E0= -.58611850E+03  d E =-.312797E-48
    E0 / atoms = -586.11850 / 33 = -17.76117 eV
polymorph F3, state F3-6, 33 atoms: 1 F= -.58603759E+03 E0= -.58603759E+03  d E =-.353646E-45
    E0 / atoms = -586.03759 / 33 = -17.75871 eV
polymorph S227, state S227, 33 atoms: 1 F= -.58589889E+03 E0= -.58589889E+03  d E =-.878283E-49
    E0 / atoms = -585.89889 / 33 = -17.75451 eV
polymorph F3, state F3-17, 33 atoms: 1 F= -.58585863E+03 E0= -.58585863E+03  d E =-.119940-143
    E0 / atoms = -585.85863 / 33 = -17.75329 eV
polymorph F2, state F2-27, 33 atoms: 1 F= -.58575306E+03 E0= -.58575306E+03  d E =-.458296E-17
    E0 / atoms = -585.75306 / 33 = -17.75009 eV
polymorph F1, state F1-15, 33 atoms: 1 F= -.58560207E+03 E0= -.58560207E+03  d E =-.534313E-61
    E0 / atoms = -585.60207 / 33 = -17.74552 eV
polymorph S556, state S556, 33 atoms: 1 F= -.58511838E+03 E0= -.58511838E+03  d E =-.609788E-62
    E0 / atoms = -585.11838 / 33 = -17.73086 eV
polymorph F1, state F1-SQS, 33 atoms: 1 F= -.58484585E+03 E0= -.58484585E+03  d E =-.653187E-27
    E0 / atoms = -584.84585 / 33 = -17.72260 eV
The same for the competing phases that are in no reaction up to 1200 K:
B2O3, 15 atoms: 1 F= -.13436685E+03 E0= -.13436685E+03  d E =-.615516E-17
    E0 / atoms = -134.36685 / 15 = -8.95779 eV

VASP's OSZICAR for state F2-6:
       N       E                     dE             d eps       ncg     rms          rms(c)
DAV:   1    -0.586468976829E+03   -0.58647E+03   -0.62946E+00  9960   0.303E+01    0.265E+00
DAV:   2    -0.586486141861E+03   -0.17165E-01   -0.77323E-01 10880   0.998E+00    0.135E+00
DAV:   3    -0.586504027814E+03   -0.17886E-01   -0.18777E-01 10864   0.515E+00    0.605E-01
DAV:   4    -0.586508114495E+03   -0.40867E-02   -0.35476E-02 10880   0.196E+00    0.551E-01
DAV:   5    -0.586509948183E+03   -0.18337E-02   -0.83693E-03 10880   0.792E-01    0.236E-01
DAV:   6    -0.586509227758E+03    0.72042E-03   -0.43578E-03 10560   0.104E+00    0.360E-02
DAV:   7    -0.586509240174E+03   -0.12415E-04   -0.89198E-04 10536   0.304E-01    0.275E-02
DAV:   8    -0.586509169545E+03    0.70629E-04   -0.14831E-04  7512   0.118E-01    0.169E-02
DAV:   9    -0.586509086098E+03    0.83446E-04   -0.57200E-05  5848   0.114E-01    0.118E-02
DAV:  10    -0.586509082268E+03    0.38300E-05   -0.16768E-05  4712   0.803E-02
   1 F= -.58650908E+03 E0= -.58650908E+03  d E =-.491538E-54

VASP's OUTCAR for state F2-6, positions and forces, with the atoms in the order B B B B B B O O O O O O O O O O O O O O O O O O Sn Sn Sn Sn Pb Pb Pb Pb Pb:
 POSITION                                       TOTAL-FORCE (eV/Angst)
 -----------------------------------------------------------------------------------
      5.14184      7.41643      5.86213         0.000316      0.003719      0.003985
      5.21828      2.89359      6.74265        -0.000590     -0.000642      0.002000
      2.70812      6.73783      1.60634        -0.002000      0.003196      0.004005
      2.74307      1.93976      2.46146        -0.010196     -0.000664     -0.003191
      7.62736      8.18066     10.20250        -0.005540     -0.002146     -0.001776
      2.81939      3.51054     11.00472         0.001995     -0.001923     -0.006146
      4.64146      6.92909      4.68752        -0.001203      0.002288      0.002591
      5.86195      3.02738      7.95956         0.000893     -0.002900      0.000322
      6.92840      6.98816      2.68468         0.003579      0.008588      0.003813
      4.06041      6.99347      1.75162         0.003713     -0.001386      0.000798
      6.53095      3.67702     10.77218         0.002867      0.000281     -0.004009
      3.71490      3.29830      9.98058        -0.005443     -0.003637      0.005686
      2.16740      6.29119      0.43550        -0.007126     -0.005340     -0.007396
      3.31839      1.94717      3.72096        -0.009789     -0.000810     -0.012178
      3.91882      8.29371     10.43861         0.002087      0.007504     -0.002510
      6.74969      8.31238     11.25422        -0.001800     -0.000401     -0.001468
      3.84241      2.83308      6.71653         0.005958     -0.000813     -0.001954
      5.91696      2.80800      5.57308         0.000024      0.000341     -0.002507
      7.16924      8.00917      8.91792        -0.000767     -0.001657      0.001700
      3.25395      3.50904     12.31150         0.005223      0.004730      0.010565
      6.48671      7.59058      6.07619        -0.007424     -0.002929      0.000451
      4.24478      7.80301      6.84516         0.004960      0.002321     -0.002733
      1.38372      2.13749      2.39063         0.037252     -0.006059     -0.001172
      3.49950      1.74295      1.33431        -0.010118      0.004821      0.016992
      5.29427      4.50153      9.31881        -0.009051     -0.001082      0.000584
      5.24118      5.84263      3.04848         0.007794     -0.001449     -0.005594
      5.07011      7.25202     11.80189         0.010272     -0.006017     -0.002298
      7.70344      6.62978      7.46006         0.007850      0.002254     -0.000226
      5.30664      2.26243     12.63489         0.001941      0.000920      0.001512
      2.78560      3.75546      4.98766        -0.006378      0.001273      0.001684
      5.13154      9.57895      8.45545        -0.001865      0.002437     -0.001560
      5.26835      2.98373      0.71051        -0.014888     -0.005084     -0.000619
      5.38357      0.77298      4.16962        -0.002548      0.000269      0.000647
 -----------------------------------------------------------------------------------
    total drift:                               -0.013464     -0.007691      0.000448
